# Searches of neighbouring compositions: Cd5Bi6PbO18F6

DFT here is VASP in r²SCAN+rVV10. “The potential” is a learned interatomic potential.

Cd3Bi4PbO12F4, as DFT relaxed it:
P1; a 5.506, b 7.717, c 7.930, α 98.2, β 93.1, γ 90.8
Cd 0.717 0.893 0.675
Cd 0.241 0.611 0.352
Cd 0.268 0.124 0.327
Bi 0.765 0.815 0.164
Bi 0.760 0.319 0.166
Bi 0.241 0.184 0.845
Bi 0.781 0.376 0.613
Pb 0.225 0.695 0.867
O 0.891 0.818 0.920
O 0.438 0.680 0.092
O 0.075 0.187 0.071
O 0.575 0.307 0.924
O 0.067 0.877 0.319
O 0.505 0.394 0.343
O 0.949 0.123 0.672
O 0.385 0.938 0.829
O 0.922 0.560 0.147
O 0.615 0.064 0.191
O 0.118 0.432 0.796
O 0.994 0.334 0.393
F 0.485 0.628 0.666
F 0.998 0.672 0.599
F 0.579 0.808 0.408
F 0.448 0.158 0.598
Cd has 6 or 7 O/F at 2.17–2.59 Å; Bi has 4 or 6 O/F at 2.02–2.46 Å; Pb has 6 O/F at 2.10–2.39 Å.

The relaxation of Cd3Bi4PbO12F4 on the coarser k-mesh, printed by the script:
step   energy/eV  volume/Å³  force/(eV/Å)  pressure/GPa  cycles
   1   -460.2812    326.693        0.4587          3.46       9
   2  -460.39122    331.655        0.0803         0.426      12
   3  -460.39237    332.924        0.0294        -0.121      14

VASP's OSZICAR for Cd3Bi4PbO12F4, on the final 4×3×3 k-mesh:
       N       E                     dE             d eps       ncg     rms          rms(c)
DAV:   1    -0.460436998331E+03   -0.46044E+03   -0.42424E+00  6784   0.197E+01    0.261E+00
DAV:   2    -0.460394518945E+03    0.42479E-01   -0.62412E-01  7976   0.883E+00    0.130E+00
DAV:   3    -0.460394350926E+03    0.16802E-03   -0.14528E-01  8968   0.306E+00    0.793E-01
DAV:   4    -0.460396113503E+03   -0.17626E-02   -0.26206E-02  9336   0.103E+00    0.333E-01
DAV:   5    -0.460395846985E+03    0.26652E-03   -0.25304E-03  7824   0.618E-01    0.130E-01
DAV:   6    -0.460395949157E+03   -0.10217E-03   -0.11766E-03  8952   0.228E-01    0.490E-02
DAV:   7    -0.460395940084E+03    0.90731E-05   -0.86737E-05  8536   0.108E-01    0.272E-02
DAV:   8    -0.460395944954E+03   -0.48703E-05   -0.22315E-05  5056   0.357E-02
   1 F= -.46039594E+03 E0= -.46039594E+03  d E =-.125570E-32

BiOF, as DFT relaxed it:
P4/nmm (origin choice 1); a 3.730, b 3.730, c 6.176, α 90.0, β 90.0, γ 90.0
Bi 2c 0.000 0.500 0.791
O 2a 0.000 0.000 0.000
F 2c 0.500 0.000 0.652
Bi has 4 O at 2.27 Å.

The relaxation of BiOF on the coarser k-mesh, printed by the script:
step   energy/eV  volume/Å³  force/(eV/Å)  pressure/GPa  cycles
   1   -144.9093     86.766        0.0468        -0.943       8
   2  -144.91194      85.93        0.0089          0.04      10

VASP's OSZICAR for BiOF, on the final 6×6×4 k-mesh:
       N       E                     dE             d eps       ncg     rms          rms(c)
DAV:   1    -0.144934100608E+03   -0.14493E+03   -0.13119E+00  3376   0.173E+01    0.124E+00
DAV:   2    -0.144911405970E+03    0.22695E-01   -0.13918E-01  4768   0.570E+00    0.537E-01
DAV:   3    -0.144911595467E+03   -0.18950E-03   -0.16815E-02  4000   0.130E+00    0.312E-01
DAV:   4    -0.144912001924E+03   -0.40646E-03   -0.34172E-03  4784   0.760E-01    0.930E-02
DAV:   5    -0.144911915683E+03    0.86241E-04   -0.45002E-04  4608   0.336E-01    0.301E-02
DAV:   6    -0.144911926877E+03   -0.11194E-04   -0.12738E-04  4688   0.116E-01    0.150E-02
DAV:   7    -0.144911930270E+03   -0.33935E-05   -0.14435E-05  4480   0.648E-02    0.361E-03
DAV:   8    -0.144911930228E+03    0.42178E-07   -0.10015E-06  2416   0.143E-02
   1 F= -.14491193E+03 E0= -.14491193E+03  d E =-.582644E-20

O, as DFT relaxed it:
C2/m; a 5.628, b 3.272, c 4.215, α 90.0, β 121.6, γ 90.0
O 4i 0.521 0.500 0.156
O–O contacts of 1.21 Å.

The relaxation of O on the coarser k-mesh, printed by the script:
step  energy/eV  volume/Å³  force/(eV/Å)  pressure/GPa  cycles
   1    -11.602     37.096        1.6861          -3.3      19
   2   -11.6032     36.359        1.6812        -3.323      12
   3   -11.6108     32.084        1.4125         -2.62      13
   4  -11.61164     31.813        1.3278         3.004      12
   5  -11.62405     36.474        0.3525        -0.935      14
   6  -11.62739     34.811        0.1658        -0.515      12
   7  -11.62689     31.366        0.0635          0.44      13
   8  -11.63092     33.064        0.2554        -0.515      13
   9  -11.63252     32.194          0.31        -0.506      11
  10  -11.63317      32.34        0.2846         0.635      12
  11  -11.63546     32.888        0.1296        -0.302      12
  12  -11.63578     32.996        0.1049        -0.259      11
  13  -11.63597     33.188        0.0408        -0.013      12
  14  -11.63599     33.132        0.0681        -0.212      12
  15  -11.63602     33.067        0.0033        -0.077      12

VASP's OSZICAR for O, on the final 13×12×9 k-mesh:
       N       E                     dE             d eps       ncg     rms          rms(c)
DAV:   1     0.924235187546E+02    0.92424E+02   -0.59968E+03 53452   0.733E+02
DAV:   2    -0.907791549631E+01   -0.10150E+03   -0.86574E+02 66642   0.289E+02
DAV:   3    -0.157691580353E+02   -0.66912E+01   -0.65895E+01 77135   0.691E+01
DAV:   4    -0.158821616989E+02   -0.11300E+00   -0.11291E+00 70098   0.115E+01
DAV:   5    -0.158847937027E+02   -0.26320E-02   -0.26316E-02 74327   0.192E+00
DAV:   6    -0.158848735420E+02   -0.79839E-04   -0.79832E-04 71868   0.349E-01    0.607E+00
DAV:   7    -0.115517171239E+02    0.43332E+01   -0.76151E-01 62070   0.124E+01    0.411E+00
DAV:   8    -0.116418191329E+02   -0.90102E-01   -0.29687E-01 72993   0.553E+00    0.193E+00
DAV:   9    -0.116138669820E+02    0.27952E-01   -0.87754E-02 82262   0.281E+00    0.983E-01
DAV:  10    -0.116348087841E+02   -0.20942E-01   -0.29323E-02 63256   0.196E+00    0.320E-01
DAV:  11    -0.116356508221E+02   -0.84204E-03   -0.21245E-03 70067   0.524E-01    0.127E-01
DAV:  12    -0.116357506184E+02   -0.99796E-04   -0.32597E-04 62289   0.226E-01    0.687E-02
DAV:  13    -0.116358714025E+02   -0.12078E-03   -0.10593E-04 60684   0.107E-01    0.123E-02
DAV:  14    -0.116358758479E+02   -0.44454E-05   -0.63748E-06 76452   0.201E-02    0.783E-03
DAV:  15    -0.116358775286E+02   -0.16807E-05   -0.58867E-06 61994   0.245E-02    0.395E-03
DAV:  16    -0.116358774535E+02    0.75158E-07   -0.82432E-07 63200   0.829E-03
   1 F= -.11635877E+02 E0= -.11635877E+02  d E =-.857000E-19  mag=     2.0000

The lowest states of the two searches for Cd4Bi5PbO15F5, in the potential:
group  atoms  Å³/atom  meV/atom
P1        60    13.41       0.0
P1        60    13.55       1.4
P1        60    13.16       1.4
P1        60    13.25       1.5
P1        60    13.47       1.6
P1        60    13.29       2.0
P1        60    13.79       2.0
P1        60    13.75       3.5
P1        60    13.76       4.4
P1        60    13.55       5.1
P1        60    13.81       5.2
P1        60    13.62       5.3

The lowest of them:
P1; a 7.703, b 9.890, c 10.847, α 101.7, β 93.4, γ 94.1
Cd 0.443 0.778 0.175
Cd 0.564 0.221 0.827
Cd 0.238 0.989 0.999
Cd 0.315 0.365 0.594
Cd 0.040 0.206 0.803
Cd 0.791 0.390 0.623
Cd 0.946 0.806 0.197
Cd 0.687 0.623 0.404
Bi 0.694 0.624 0.907
Bi 0.292 0.366 0.090
Bi 0.411 0.767 0.676
Bi 0.202 0.618 0.881
Bi 0.220 0.969 0.496
Bi 0.929 0.801 0.684
Bi 0.056 0.185 0.300
Bi 0.786 0.039 0.512
Bi 0.791 0.380 0.110
Bi 0.581 0.232 0.337
Pb 0.222 0.622 0.381
Pb 0.773 0.023 0.021
O 0.828 0.569 0.062
O 0.150 0.447 0.951
O 0.352 0.556 0.219
O 0.537 0.362 0.024
O 0.637 0.441 0.790
O 0.448 0.647 0.978
O 0.649 0.746 0.763
O 0.947 0.641 0.829
O 0.311 0.574 0.711
O 0.449 0.644 0.503
O 0.250 0.819 0.829
O 0.430 0.958 0.625
O 0.741 0.843 0.542
O 0.155 0.764 0.552
O 0.257 0.825 0.331
O 0.038 0.021 0.628
O 0.228 0.190 0.960
O 0.264 0.155 0.449
O 0.565 0.038 0.389
O 0.759 0.170 0.679
O 0.972 0.975 0.378
O 0.018 0.015 0.128
O 0.842 0.228 0.442
O 0.754 0.815 0.030
O 0.048 0.364 0.178
O 0.349 0.245 0.231
O 0.548 0.373 0.493
O 0.741 0.174 0.185
O 0.822 0.221 0.957
O 0.695 0.421 0.283
F 0.686 0.765 0.274
F 0.322 0.221 0.722
F 0.163 0.759 0.059
F 0.473 0.973 0.115
F 0.145 0.438 0.438
F 0.943 0.982 0.866
F 0.964 0.633 0.312
F 0.058 0.372 0.692
F 0.862 0.588 0.562
F 0.555 0.015 0.890
Cd has 4 to 8 O/F at 2.12–2.71 Å; Bi has 6 or 7 O/F at 1.99–2.64 Å; Pb has 6 O/F at 2.07–2.22 Å.

The lowest states of the two searches for Cd4Bi4PbO13F4, in the potential:
group  atoms  Å³/atom  meV/atom
P1        26    13.32       0.0
P1        52    13.59       0.4
P1        26    13.15       0.9
P1        26    13.51       1.3
P1        26    13.45       1.5
P1        52    13.32       1.7
P1        26    13.27       1.8
P1        52    13.47       2.0
P1        52    13.55       3.0
P1        52    13.23       3.4
P1        52    13.39       3.7
P1        26    13.22       5.3

The lowest of them:
P1; a 5.271, b 6.627, c 11.068, α 107.1, β 91.6, γ 108.9
Cd 0.684 0.644 0.589
Cd 0.015 0.347 0.066
Cd 0.626 0.645 0.270
Cd 0.330 0.026 0.511
Bi 0.343 0.990 0.834
Bi 0.255 0.986 0.183
Bi 0.960 0.299 0.401
Bi 0.062 0.390 0.721
Pb 0.699 0.655 0.964
O 0.000 0.697 0.744
O 0.436 0.747 0.111
O 0.910 0.653 0.129
O 0.198 0.313 0.242
O 0.545 0.105 0.337
O 0.894 0.585 0.415
O 0.270 0.393 0.553
O 0.151 0.102 0.699
O 0.449 0.643 0.814
O 0.839 0.374 0.873
O 0.037 0.969 0.010
O 0.012 0.986 0.346
O 0.758 0.278 0.570
F 0.451 0.731 0.439
F 0.565 0.941 0.674
F 0.350 0.351 0.954
F 0.586 0.188 0.104
Cd has 6 or 7 O/F at 2.12–2.53 Å; Bi has 5 to 7 O/F at 2.00–2.49 Å; Pb has 6 O/F at 2.06–2.24 Å.

The lowest states of the two searches for Cd3Bi4PbO12F4, in the potential:
group  atoms  Å³/atom  meV/atom
P1        24    13.61       0.0
P1        24    13.49       1.0
P1        24    13.54       1.6
P1        48    13.48       2.0
P1        24    13.57       3.2
P1        24    13.51       4.1
P1        48    13.62       5.5
P1        48    13.56       6.0
P1        48    13.52       6.4
P1        48    13.60       9.3
P1        24    13.59       9.5
P1        24    13.56      10.5

The lowest of them:
P1; a 5.471, b 7.670, c 7.891, α 98.7, β 93.3, γ 90.7
Cd 0.716 0.893 0.675
Cd 0.240 0.612 0.352
Cd 0.270 0.123 0.327
Bi 0.766 0.813 0.163
Bi 0.758 0.317 0.168
Bi 0.242 0.186 0.847
Bi 0.786 0.375 0.616
Pb 0.227 0.698 0.865
O 0.893 0.815 0.921
O 0.440 0.681 0.089
O 0.073 0.189 0.071
O 0.574 0.307 0.926
O 0.065 0.876 0.318
O 0.502 0.392 0.341
O 0.950 0.124 0.675
O 0.383 0.940 0.829
O 0.918 0.558 0.149
O 0.616 0.062 0.187
O 0.122 0.434 0.796
O 0.992 0.331 0.394
F 0.482 0.632 0.666
F 0.001 0.675 0.600
F 0.580 0.809 0.405
F 0.444 0.157 0.600
Cd has 6 or 7 O/F at 2.17–2.61 Å; Bi has 3 or 6 O/F at 2.00–2.28 Å; Pb has 6 O/F at 2.08–2.35 Å.

The lowest states of the two searches for Cd5Bi5PbO16F5, in the potential:
group  atoms  Å³/atom  meV/atom
P1        32    14.43       0.0
P1        64    14.27       3.2
P1        64    14.41       4.2
P1        64    14.45       5.3
P1        64    14.39       6.4
P1        32    14.40       7.1
P1        64    15.94      14.4
P1        64    16.15      15.7
P1        64    16.18      16.0
P1        64    16.24      17.6
P1        64    16.17      17.8
P1        64    15.83      18.1

The lowest of them:
P1; a 5.562, b 7.749, c 11.156, α 74.9, β 84.4, γ 89.3
Cd 0.505 0.462 0.949
Cd 0.494 0.316 0.255
Cd 0.972 0.668 0.061
Cd 0.456 0.950 0.932
Cd 0.511 0.310 0.557
Bi 0.949 0.166 0.083
Bi 0.042 0.074 0.416
Bi 0.589 0.777 0.314
Bi 0.472 0.703 0.652
Bi 0.935 0.290 0.781
Pb 0.066 0.570 0.440
O 0.901 0.321 0.494
O 0.247 0.502 0.619
O 0.262 0.820 0.415
O 0.909 0.665 0.267
O 0.703 0.036 0.248
O 0.025 0.950 0.722
O 0.959 0.827 0.685
O 0.167 0.163 0.226
O 0.089 0.955 0.025
O 0.774 0.393 0.103
O 0.691 0.179 0.947
O 0.142 0.334 0.921
O 0.676 0.497 0.752
O 0.737 0.716 0.491
O 0.425 0.525 0.360
O 0.376 0.150 0.447
F 0.534 0.098 0.730
F 0.281 0.716 0.867
F 0.288 0.509 0.111
F 0.525 0.798 0.132
F 0.724 0.737 0.917
Cd has 5 to 7 O/F at 2.14–2.58 Å; Bi has 3 to 6 O/F at 2.02–2.39 Å; Pb has 6 O at 2.06–2.27 Å; O–O contacts of 1.21 Å.

The lowest states of the two searches for Cd2Bi2PbO7F2, in the potential:
group  atoms  Å³/atom  meV/atom
P1        56    13.79       0.0
P1        42    13.67       1.8
P1        56    13.79       2.1
P1        42    13.76       2.6
P1        56    13.84       3.4
P1        28    13.71       3.7
P1        14    13.95      13.0
P1        14    13.74      13.9
P1        14    13.75      15.0
P1        28    13.83      15.9
P1        14    13.71      17.4
P1        28    13.56      19.9

The lowest of them:
P1; a 6.441, b 8.602, c 14.657, α 96.4, β 98.3, γ 103.5
Cd 0.011 0.190 0.457
Cd 0.782 0.191 0.207
Cd 0.888 0.530 0.090
Cd 0.511 0.186 0.942
Cd 0.182 0.813 0.797
Cd 0.291 0.168 0.697
Cd 0.396 0.534 0.592
Cd 0.967 0.798 0.558
Bi 0.483 0.995 0.499
Bi 0.167 0.546 0.346
Bi 0.696 0.816 0.318
Bi 0.249 0.018 0.250
Bi 0.472 0.806 0.050
Bi 0.992 0.997 0.996
Bi 0.650 0.545 0.836
Bi 0.751 0.998 0.751
Pb 0.613 0.406 0.408
Pb 0.333 0.372 0.131
Pb 0.102 0.410 0.895
Pb 0.862 0.402 0.651
O 0.993 0.051 0.310
O 0.875 0.353 0.351
O 0.296 0.402 0.442
O 0.436 0.251 0.274
O 0.516 0.576 0.328
O 0.745 0.918 0.467
O 0.388 0.909 0.354
O 0.704 0.030 0.019
O 0.599 0.309 0.098
O 0.084 0.413 0.197
O 0.159 0.227 0.984
O 0.223 0.541 0.038
O 0.495 0.961 0.185
O 0.097 0.091 0.136
O 0.478 0.020 0.806
O 0.366 0.348 0.844
O 0.793 0.412 0.936
O 0.911 0.237 0.778
O 0.982 0.554 0.793
O 0.262 0.927 0.977
O 0.885 0.894 0.859
O 0.202 0.030 0.527
O 0.107 0.323 0.608
O 0.568 0.398 0.695
O 0.663 0.222 0.490
O 0.747 0.547 0.546
O 0.010 0.951 0.695
O 0.594 0.065 0.637
F 0.348 0.742 0.508
F 0.938 0.714 0.399
F 0.075 0.771 0.198
F 0.621 0.619 0.158
F 0.853 0.750 0.018
F 0.384 0.685 0.891
F 0.601 0.748 0.700
F 0.158 0.661 0.651
Cd has 6 or 7 O/F at 2.22–2.69 Å; Bi has 5 or 6 O/F at 1.99–2.48 Å; Pb has 4 or 6 O at 2.01–2.35 Å.

The lowest states of the two searches for Cd3Bi5PbO14F5, in the potential:
group  atoms  Å³/atom  meV/atom
P1        56    15.77       0.0
P1        56    15.77       1.3
P1        56    15.80       1.5
P1        56    15.91       1.6
P1        56    15.81       1.8
P1        56    15.90       2.4
P1        28    13.57       3.8
P1        56    13.68       7.7
P1        28    13.80       7.9
P1        56    13.56       8.5
P1        56    13.80       8.9
P1        56    13.78      11.3

The lowest of them:
P1; a 7.074, b 7.123, c 18.217, α 91.1, β 92.7, γ 105.5
Cd 0.023 0.026 0.508
Cd 0.795 0.294 0.025
Cd 0.430 0.868 0.538
Cd 0.762 0.534 0.198
Cd 0.787 0.786 0.025
Cd 0.439 0.365 0.532
Bi 0.782 0.207 0.645
Bi 0.328 0.678 0.147
Bi 0.256 0.491 0.688
Bi 0.093 0.389 0.326
Bi 0.645 0.483 0.845
Bi 0.757 0.709 0.659
Bi 0.329 0.169 0.139
Bi 0.338 0.014 0.729
Bi 0.101 0.879 0.304
Bi 0.766 0.016 0.844
Pb 0.762 0.037 0.201
Pb 0.011 0.500 0.495
O 0.993 0.245 0.432
O 0.214 0.152 0.901
O 0.749 0.399 0.553
O 0.425 0.958 0.209
O 0.466 0.125 0.631
O 0.085 0.084 0.211
O 0.138 0.336 0.582
O 0.584 0.397 0.383
O 0.819 0.287 0.273
O 0.168 0.207 0.731
O 0.515 0.836 0.361
O 0.704 0.935 0.724
O 0.298 0.125 0.957
O 0.668 0.237 0.131
O 0.006 0.611 0.384
O 0.262 0.723 0.963
O 0.764 0.967 0.575
O 0.416 0.444 0.197
O 0.476 0.636 0.608
O 0.110 0.640 0.236
O 0.099 0.768 0.550
O 0.635 0.886 0.412
O 0.804 0.813 0.274
O 0.558 0.170 0.808
O 0.493 0.256 0.347
O 0.546 0.495 0.728
O 0.232 0.558 0.940
O 0.652 0.779 0.131
F 0.866 0.762 0.911
F 0.511 0.778 0.840
F 0.978 0.091 0.056
F 0.653 0.005 0.960
F 0.342 0.578 0.463
F 0.858 0.339 0.906
F 0.900 0.563 0.784
F 0.956 0.588 0.079
F 0.599 0.483 0.993
F 0.342 0.084 0.470
Cd has 5 to 7 O/F at 2.15–2.60 Å; Bi has 3 to 6 O/F at 2.05–2.53 Å; Pb has 6 O/F at 2.07–2.36 Å; O–O contacts of 1.20–1.21 Å.
